# Thermal expansion and heat capacity: MnV3Pd2F21, polymorph S165

The nominal charges in MnV3Pd2F21 are Mn +2, V +5, Pd +2 and F -1.

Thermal expansion and heat capacity of polymorph S165, from harmonic phonons in the learned potential
| At 300 K | Value | Error bar | The bar covers |
| --- | --- | --- | --- |
| Volume expansion, first order (10⁻⁶/K) | 115.1 | ±19.7 | supercell, mesh and strain; the two theories |
| Volume expansion, quasi-harmonic over volume (10⁻⁶/K) | 134.8 | ±21.3 | the two theories; the fit's range |
| Grüneisen parameter, αBV/Cv | 0.84 | ±0.14 | supercell, mesh and strain; the two theories |
| Cp (J/(K mol of atoms)) | 20.40 | ±0.21 | supercell, mesh and strain; the expansion's bar |
| Vibrational entropy (J/(K mol of atoms)) | 24.47 | ±0.01 | supercell, mesh and strain |
| Static bulk modulus (GPa) | 17.6 | ±0.1 | supercell, mesh and strain |
| Bulk modulus, quasi-harmonic over volume (GPa) | 12.8 | ±0.3 | the fit's range |
| Cp (J/(g K)) | 0.672 | ±0.007 | supercell, mesh and strain; the expansion's bar |
| Debye temperature of the hot limit, from the mean square frequency (K) | 733 | not calculated | nothing |

Linear expansion of S165 at 300 K, to first order (10⁻⁶/K)
| Run | Along a | Along b | Along c | Least principal value | Middle | Greatest |
| --- | --- | --- | --- | --- | --- | --- |
| Main | 32.3 | 11.1 | 70.0 | 8.5 | 33.3 | 73.3 |
| Repeated with other settings | 32.5 | 10.9 | 70.8 | 8.4 | 33.7 | 73.5 |

Against temperature
| T (K) | Volume expansion, first order (10⁻⁶/K) | Volume expansion, quasi-harmonic over volume (10⁻⁶/K) | Cp, first order (J/(g K)) | Bulk modulus, quasi-harmonic over volume (GPa) |
| --- | --- | --- | --- | --- |
| 100 | 90.1 | 95.7 | 0.333 | 15.8 |
| 200 | 108.8 | 121.1 | 0.554 | 14.3 |
| 300 | 115.1 | 134.8 | 0.672 | 12.8 |
| 400 | 117.9 | 145.2 | 0.740 | 11.4 |

Sources of the error bar on the first-order volume expansion of S165, added in quadrature
| Source | Arithmetic | Change (10⁻⁶/K) |
| --- | --- | --- |
| supercell, mesh and strain | 115.58 − 115.13 | 0.45 |
| the two theories | 134.84 − 115.13 | 19.71 |

Limits and warnings
No bar covers anharmonicity beyond the quasi-harmonic level or the functional's error.
With the force constants interpolated between the supercell's own wave vectors, S165 has imaginary modes down to 0.21i THz, which are left out of any sum that meets them. At q = (−1/19, −2/19, 2/19) in the conventional cell's reciprocal axes, interpolation gives 0.21i THz, and a supercell that holds that wave vector gives 0.28 THz. So that mode is an artefact of the interpolation.
The potential has no spins, so magnetic order, its heat capacity and its coupling to the lattice are left out.
In S165 50% of the rms force at 600 K isn't harmonic, so its values at that temperature and above are rough.
No separate long-range electric term is added to the phonons, so the splitting of longitudinal from transverse optical modes is missing at Γ and rough near it.
Values above room temperature assume that the phase survives.

Wall time and hardware
The relaxation and the phonons at rest, under strain and at each volume, with their tests, in the learned potential, for S165 (27 atoms in the cell): 89 s on one H100 and 20 CPU cores, both shared with up to five other calculations.


The route over volume fits a parabola to the phonons' free energy and entropy. On the same volumes, other polynomials give:
| T (K) | Fit | Volume expansion (10⁻⁶/K) | Bulk modulus (GPa) |
| --- | --- | --- | --- |
| 300 | Parabola, as above | 134.8 | 12.8 |
| 300 | Cubic | 126.4 | 13.6 |
| 300 | Quartic | 127.0 | 13.8 |
| 400 | Parabola, as above | 145.2 | 11.4 |
| 400 | Cubic | 119.5 | 13.5 |
| 400 | Quartic | 109.5 | 14.7 |
So these quasi-harmonic values hang on the fit's order, which no bar covers. The higher orders also follow the noise more, so they
  don't replace the parabola's.